# Thermodynamic integration for S1: Al5N3P2O12

Its self-consistent runs, the preliminary ones and those for corrections included. Energies and band edges depend on the cutoff and k-points, and different programs and functionals share no zero
| Program | Functional | Cutoff (eV) | Cell | Å³/atom | k-points | Energy (eV) | Pressure (GPa) | Largest force (eV/Å) |
| --- | --- | --- | --- | --- | --- | --- | --- | --- |
| VASP | r2scan+rvv10 | 600 | Al10P4O24N6 | 12.534 | 14 | −405.56867 | −0.042 | 0.0434 |
| VASP | r2scan+rvv10 | 600 | Al20P8O48N12 | 12.897 | 6 | −803.26203 | −0.599 | 7.3184 |
| VASP | r2scan+rvv10 | 600 | Al20P8O48N12 | 12.602 | 4 | −789.46770 | 3.071 | 9.7000 |
| VASP | r2scan+rvv10 | 600 | Al20P8O48N12 | 14.010 | 4 | −771.57116 | −4.141 | 11.7530 |
| VASP | r2scan+rvv10 | 600 | Al20P8O48N12 | 15.477 | 3 | −749.96777 | −2.586 | 9.9353 |
| VASP | r2scan+rvv10 | 600 | Al20P8O48N12 | 13.291 | 6 | −779.17918 | −0.519 | 12.4609 |
| VASP | r2scan+rvv10 | 600 | Al20P8O48N12 | 13.589 | 4 | −765.73698 | −5.130 | 16.5552 |
| VASP | r2scan+rvv10 | 600 | Al20P8O48N12 | 17.230 | 4 | −735.18793 | −0.344 | 13.1918 |
| VASP | r2scan+rvv10 | 600 | Al20P8O48N12 | 13.119 | 3 | −791.42416 | −1.071 | 14.4114 |
| VASP | r2scan+rvv10 | 600 | Al20P8O48N12 | 19.304 | 6 | −693.86062 | −5.145 | 15.7922 |
| VASP | r2scan+rvv10 | 600 | Al20P8O48N12 | 12.810 | 4 | −781.50951 | −3.882 | 12.2075 |
| VASP | r2scan+rvv10 | 600 | Al20P8O48N12 | 15.273 | 4 | −736.83286 | −2.693 | 13.1528 |
| VASP | r2scan+rvv10 | 600 | Al20P8O48N12 | 13.447 | 3 | −761.77507 | 0.951 | 25.4931 |
| VASP | r2scan+rvv10 | 600 | Al20P8O48N12 | 12.442 | 6 | −797.55372 | 2.130 | 7.9871 |
